# A pull to the peak of the stress for S3: Ba3Ta4Ga13

Its self-consistent runs, the preliminary ones and those for corrections included. Energies and band edges depend on the cutoff and k-points, and different programs and functionals share no zero
| Program | Functional | Cutoff (eV) | Cell | Å³/atom | k-points | Energy (eV) | Pressure (GPa) | Largest force (eV/Å) |
| --- | --- | --- | --- | --- | --- | --- | --- | --- |
| Our DFT code | r2scan+rvv10 | 500 | Ba6Ta8Ga26 | 21.443 | 24 | −213836.16536 | −0.001 | 0.0047 |
| Our DFT code | r2scan+rvv10 | 500 | Ba6Ta8Ga26 | 21.443 | 36 | −213836.18077 | −0.011 | 0.0274 |
| Our DFT code | r2scan+rvv10 | 500 | Ba6Ta8Ga26 | 21.536 | 31 | −213836.16213 | −0.244 | 0.0011 |
| Our DFT code | r2scan+rvv10 | 500 | Ba6Ta8Ga26 | 21.752 | 31 | −213836.12969 | −0.798 | 0.0016 |
| Our DFT code | r2scan+rvv10 | 500 | Ba6Ta8Ga26 | 21.752 | 31 | −213836.12701 | −0.980 | 0.0009 |
| Our DFT code | r2scan+rvv10 | 500 | Ba6Ta8Ga26 | 21.535 | 31 | −213836.14883 | −0.277 | 0.0013 |
| Our DFT code | r2scan+rvv10 | 500 | Ba6Ta8Ga26 | 21.514 | 31 | −213836.16392 | −0.209 | 0.0015 |
| Our DFT code | r2scan+rvv10 | 500 | Ba6Ta8Ga26 | 21.514 | 31 | −213836.16392 | −0.212 | 0.0019 |
| Our DFT code | r2scan+rvv10 | 500 | Ba6Ta8Ga26 | 21.713 | 31 | −213835.88112 | −0.834 | 0.0009 |
| Our DFT code | r2scan+rvv10 | 500 | Ba6Ta8Ga26 | 21.777 | 31 | −213835.88305 | −1.007 | 0.0007 |
| Our DFT code | r2scan+rvv10 | 500 | Ba6Ta8Ga26 | 21.781 | 31 | −213835.88322 | −1.012 | 0.0016 |
| Our DFT code | r2scan+rvv10 | 500 | Ba6Ta8Ga26 | 22.107 | 31 | −213834.90221 | −1.844 | 0.0044 |
| Our DFT code | r2scan+rvv10 | 500 | Ba6Ta8Ga26 | 22.221 | 31 | −213834.90822 | −2.122 | 0.0033 |
| Our DFT code | r2scan+rvv10 | 500 | Ba6Ta8Ga26 | 22.634 | 31 | −213833.30249 | −2.869 | 0.0117 |
| Our DFT code | r2scan+rvv10 | 500 | Ba6Ta8Ga26 | 22.711 | 31 | −213833.30537 | −3.065 | 0.0081 |
| Our DFT code | r2scan+rvv10 | 500 | Ba6Ta8Ga26 | 23.180 | 31 | −213831.22658 | −3.680 | 0.0075 |
| Our DFT code | r2scan+rvv10 | 500 | Ba6Ta8Ga26 | 23.199 | 31 | −213831.22962 | −3.758 | 0.0068 |
| Our DFT code | r2scan+rvv10 | 500 | Ba6Ta8Ga26 | 23.664 | 31 | −213828.89714 | −4.509 | 0.0060 |
| Our DFT code | r2scan+rvv10 | 500 | Ba6Ta8Ga26 | 23.437 | 31 | −213828.94644 | −4.304 | 0.0058 |
| Our DFT code | r2scan+rvv10 | 500 | Ba6Ta8Ga26 | 23.145 | 31 | −213828.95733 | −3.858 | 0.0088 |
| Our DFT code | r2scan+rvv10 | 500 | Ba6Ta8Ga26 | 23.244 | 31 | −213828.96134 | −4.006 | 0.0073 |
| Our DFT code | r2scan+rvv10 | 500 | Ba6Ta8Ga26 | 23.236 | 31 | −213826.50078 | −3.625 | 0.0081 |
| Our DFT code | r2scan+rvv10 | 500 | Ba6Ta8Ga26 | 23.646 | 31 | −213826.59478 | −4.238 | 0.0034 |
| Our DFT code | r2scan+rvv10 | 500 | Ba6Ta8Ga26 | 23.634 | 31 | −213826.59733 | −4.194 | 0.0057 |
| Our DFT code | r2scan+rvv10 | 500 | Ba6Ta8Ga26 | 23.999 | 31 | −213824.20194 | −4.057 | 0.0052 |
| Our DFT code | r2scan+rvv10 | 500 | Ba6Ta8Ga26 | 24.015 | 31 | −213824.21307 | −4.197 | 0.0055 |
| Our DFT code | r2scan+rvv10 | 500 | Ba6Ta8Ga26 | 24.371 | 31 | −213822.76924 | −3.977 | 0.0045 |
| Our DFT code | r2scan+rvv10 | 500 | Ba6Ta8Ga26 | 24.100 | 31 | −213822.87250 | −3.676 | 0.0104 |
| Our DFT code | r2scan+rvv10 | 500 | Ba6Ta8Ga26 | 23.931 | 31 | −213822.89116 | −3.477 | 0.0042 |
| Our DFT code | r2scan+rvv10 | 500 | Ba6Ta8Ga26 | 23.934 | 31 | −213822.89356 | −3.526 | 0.0041 |
| Our DFT code | r2scan+rvv10 | 500 | Ba6Ta8Ga26 | 23.442 | 31 | −213827.78825 | −4.163 | 0.0045 |
